# Thermal expansion and heat capacity: Li4Fe2SnBr14, polymorph F2

The nominal charges in Li4Fe2SnBr14 are Li +1, Fe +3, Sn +4 and Br -1.

Thermal expansion and heat capacity of polymorph F2, from harmonic phonons in the learned potential
Polymorph F2's values are those of ordering F2-1 (P-1, 42 atoms) alone. It stands for 100% of the weight at 300 K, which is its own and that of any other orderings that weren't calculated and are assigned to it. It is periodic, so disorder among the sites isn't included.
| At 300 K | Value | Error bar | The bar covers |
| --- | --- | --- | --- |
| Volume expansion, first order (10⁻⁶/K) | 99.0 | ±3.8 | supercell, mesh and strain; the two theories; the potential against DFT |
| Volume expansion, quasi-harmonic over volume (10⁻⁶/K) | 95.4 | ±5.5 | the two theories; the fit's range; the potential against DFT |
| Grüneisen parameter, αBV/Cv | 1.07 | ±0.04 | supercell, mesh and strain; the two theories; the potential against DFT |
| Cp (J/(K mol of atoms)) | 24.61 | ±0.07 | supercell, mesh and strain; the expansion's bar |
| Vibrational entropy (J/(K mol of atoms)) | 38.97 | ±0.14 | supercell, mesh and strain; the potential against DFT |
| Static bulk modulus (GPa) | 16.9 | ±0.2 | supercell, mesh and strain; the potential against DFT |
| Bulk modulus, quasi-harmonic over volume (GPa) | 14.5 | ±0.5 | the fit's range; the potential against DFT |
| Cp (J/(g K)) | 0.375 | ±0.001 | supercell, mesh and strain; the expansion's bar |
| Debye temperature of the hot limit, from the mean square frequency (K) | 302 | not calculated | nothing |

Linear expansion of F2 at 300 K, to first order (10⁻⁶/K)
| Run | Along a | Along b | Along c | Least principal value | Middle | Greatest |
| --- | --- | --- | --- | --- | --- | --- |
| Main | 29.7 | 35.2 | 33.5 | 29.6 | 33.3 | 36.2 |
| Repeated with other settings | 28.8 | 36.3 | 33.7 | 28.6 | 34.0 | 36.6 |

Against temperature
| T (K) | Volume expansion, first order (10⁻⁶/K) | Volume expansion, quasi-harmonic over volume (10⁻⁶/K) | Cp, first order (J/(g K)) | Bulk modulus, quasi-harmonic over volume (GPa) |
| --- | --- | --- | --- | --- |
| 100 | 77.8 | 76.1 | 0.269 | 15.8 |
| 200 | 94.6 | 92.1 | 0.350 | 15.1 |
| 300 | 99.0 | 95.4 | 0.375 | 14.5 |
| 400 | 100.8 | 95.0 | 0.388 | 14.0 |

Sources of the error bar on the first-order volume expansion of F2, added in quadrature
| Source | Arithmetic | Change (10⁻⁶/K) |
| --- | --- | --- |
| supercell, mesh and strain | 99.19 − 99.05 | 0.14 |
| the two theories | 95.38 − 99.05 | −3.67 |
| the potential against DFT | 99.05 × (0.99²/0.99 − 1) | −0.99 |

Limits and warnings
No bar covers anharmonicity beyond the quasi-harmonic level or the functional's error. The test against DFT enters only as overall ratios of the forces in a fixed cell, and strains nothing, so the potential's error can be far over these bars, most of all in the bulk modulus.
The potential has no spins, so magnetic order, its heat capacity and its coupling to the lattice are left out.
In F2 46% of the rms force at 600 K isn't harmonic, so its values at that temperature and above are rough.
For Li in F2 53% of the rms force isn't harmonic at 300 K, so that element's motion is rough from there.
No separate long-range electric term is added to the phonons, so the splitting of longitudinal from transverse optical modes is missing at Γ and rough near it.
Values above room temperature assume that the phase survives.

Wall time and hardware
The relaxation and the phonons at rest, under strain and at each volume, with their tests, in the learned potential, for F2 (42 atoms in the cell): 34 s on one H100 and 20 CPU cores, both shared with up to five other calculations.


The route over volume fits a parabola to the phonons' free energy and entropy. On the same volumes, other polynomials give:
| T (K) | Fit | Volume expansion (10⁻⁶/K) | Bulk modulus (GPa) |
| --- | --- | --- | --- |
| 300 | Parabola, as above | 95.4 | 14.5 |
| 300 | Cubic | 86.9 | 15.8 |
| 300 | Quartic | 88.6 | 15.3 |
So these quasi-harmonic values hang on the fit's order, which no bar covers. The higher orders also follow the noise more, so they
  don't replace the parabola's.